# Phonons of Cr2Se3O9 in DFT: Cr2Se2O7

Calculated with VASP (r²SCAN+rVV10) and phonopy.

## The displacements

| Run | Atom | Displacement (Å) | Energy above the undisplaced cell (meV) | Restoring force over displacement (eV/Å²) | Electronic steps |
| --- | --- | --- | --- | --- | --- |
| 1 | O 1 | −0.0073 −0.0126 0.0137 | 4.96 | 22.524 | 21 |
| 2 | O 1 | 0.0146 0.0000 0.0137 | 1.20 | 5.130 | 21 |
| 3 | O 1 | −0.0073 0.0126 0.0137 | 5.10 | 23.234 | 21 |
| 4 | O 4 | −0.0073 −0.0126 0.0137 | 1.93 | 6.091 | 21 |
| 5 | O 4 | 0.0146 0.0000 0.0137 | 2.33 | 9.568 | 21 |
| 6 | O 4 | −0.0073 0.0126 0.0137 | 7.94 | 35.156 | 21 |
| 7 | O 37 | −0.0073 −0.0126 0.0137 | 4.60 | 17.699 | 21 |
| 8 | O 37 | 0.0146 0.0000 0.0137 | 3.83 | 14.170 | 21 |
| 9 | O 37 | −0.0073 0.0126 0.0137 | 3.61 | 11.399 | 21 |
| 10 | Cr 55 | −0.0073 −0.0126 0.0137 | 5.29 | 22.422 | 21 |
| 11 | Cr 58 | −0.0073 −0.0126 0.0137 | 4.90 | 22.758 | 21 |
| 12 | Se 67 | −0.0073 −0.0126 0.0137 | 6.81 | 34.924 | 21 |
| 13 | Se 67 | 0.0146 0.0000 0.0137 | 7.52 | 36.285 | 21 |
| 14 | Se 67 | −0.0073 0.0126 0.0137 | 7.64 | 35.140 | 21 |
| 15 | O 1 | 0.0073 0.0126 −0.0137 | 5.55 | 22.911 | 21 |
| 16 | O 1 | −0.0146 0.0000 −0.0137 | 2.25 | 4.958 | 21 |
| 17 | O 1 | 0.0073 −0.0126 −0.0137 | 6.07 | 25.521 | 21 |
| 18 | O 4 | 0.0073 0.0126 −0.0137 | 1.94 | 6.089 | 21 |
| 19 | O 4 | −0.0146 0.0000 −0.0137 | 2.91 | 9.507 | 21 |
| 20 | O 4 | 0.0073 −0.0126 −0.0137 | 8.12 | 38.061 | 21 |
| 21 | O 37 | 0.0073 0.0126 −0.0137 | 3.90 | 17.632 | 21 |
| 22 | O 37 | −0.0146 0.0000 −0.0137 | 3.33 | 14.484 | 21 |
| 23 | O 37 | 0.0073 −0.0126 −0.0137 | 2.27 | 10.862 | 21 |
| 24 | Cr 55 | 0.0073 0.0126 −0.0137 | 5.16 | 22.854 | 21 |
| 25 | Cr 58 | 0.0073 0.0126 −0.0137 | 5.77 | 23.225 | 21 |
| 26 | Se 67 | 0.0073 0.0126 −0.0137 | 8.30 | 33.460 | 21 |
| 27 | Se 67 | −0.0146 0.0000 −0.0137 | 9.18 | 40.127 | 21 |
| 28 | Se 67 | 0.0073 −0.0126 −0.0137 | 7.51 | 33.524 | 21 |

## The run that the report quotes

```
DAV:  15    -0.883046827907E+03   -0.21191E-02   -0.13469E-02  3024   0.420E-01    0.119E-01
DAV:  16    -0.883047390478E+03   -0.56257E-03   -0.28218E-03  3080   0.202E-01    0.758E-02
DAV:  17    -0.883047579531E+03   -0.18905E-03   -0.87252E-04  2864   0.118E-01    0.704E-02
DAV:  18    -0.883047607830E+03   -0.28299E-04   -0.30490E-04  2928   0.842E-02    0.242E-02
DAV:  19    -0.883047613329E+03   -0.54992E-05   -0.86346E-05  1864   0.273E-02    0.102E-02
DAV:  20    -0.883047620795E+03   -0.74666E-05   -0.32838E-05  1568   0.235E-02    0.615E-03
DAV:  21    -0.883047622807E+03   -0.20119E-05   -0.17568E-05  1600   0.175E-02
   1 F= -.88304762E+03 E0= -.88304762E+03  d E =-.458491E-18  mag=    35.9998
```

```
  FREE ENERGIE OF THE ION-ELECTRON SYSTEM (eV)
  ---------------------------------------------------
  free  energy   TOTEN  =      -883.04762281 eV

  energy  without entropy=     -883.04762281  energy(sigma->0) =     -883.04762281
 POSITION                                       TOTAL-FORCE (eV/Angst)
 -----------------------------------------------------------------------------------
     -2.33308     -1.55683     14.09401        -0.047970     -0.021182     -0.013134
      1.54345      5.15751     14.09401         0.009380      0.002664      0.030063
     -2.33308     -1.55683      6.79982         0.009444      0.003094      0.031027
      1.36174     -5.47225     10.44692         0.017128     -0.004096      0.004530
      5.23826      1.24209     10.44692         0.016176     -0.002059      0.007584
     -2.51479      1.24209     10.44692         0.018314     -0.013174      0.008189
     -0.18171      2.79892      6.79982        -0.005555     -0.016287      0.018833
     -0.18171      2.79892     14.09401        -0.002276     -0.008923      0.028743
      3.69481     -3.91542     14.09401         0.000525     -0.006163      0.033543
     -1.54345     -5.15751     10.44692        -0.015997     -0.010485     -0.000164
      2.33308      1.55683     10.44692        -0.009167     -0.012534      0.007522
     -5.41997      1.55683     10.44692        -0.007000     -0.012757      0.008799
     -5.23826     -1.24209     14.09401        -0.013052      0.011589      0.020606
      2.51479     -1.24209      6.79982        -0.007275      0.005850      0.030184
      2.51479     -1.24209     14.09401        -0.000871      0.005609      0.031699
      0.18171     -2.79892     10.44692        -0.010783      0.017162      0.001714
      4.05824      3.91542     10.44692        -0.004543      0.012595      0.014930
     -3.69481      3.91542     10.44692        -0.007122      0.011623      0.008232
     -1.54345     -5.15751      7.78857        -0.011616     -0.001633     -0.028561
      2.33308      1.55683      7.78857        -0.012216     -0.005690     -0.026351
      2.33308      1.55683     15.08277        -0.007884     -0.002477     -0.028047
     -5.23826     -1.24209     11.43567        -0.000313     -0.004078     -0.011193
     -1.36174      5.47225     11.43567        -0.016213      0.002879     -0.006712
      2.51479     -1.24209     11.43567        -0.012585      0.001945     -0.007555
      0.18171     -2.79892      7.78857         0.000636      0.008968     -0.029807
      0.18171     -2.79892     15.08277         0.014327      0.014725     -0.007413
     -3.69481      3.91542      7.78857         0.002117      0.008668     -0.029876
     -2.33308     -1.55683     11.43567        -0.389361      0.037004     -0.439304
      1.54345      5.15751     11.43567         0.010666      0.011418     -0.004938
      5.41997     -1.55683     11.43567         0.012042      0.011997     -0.004535
     -2.51479      1.24209     15.08277         0.004020     -0.003015     -0.030731
      5.23826      1.24209      7.78857         0.008765     -0.009248     -0.028028
     -2.51479      1.24209      7.78857         0.013198     -0.014313     -0.021269
     -4.05824     -3.91542     11.43567         0.015266      0.000922     -0.013211
     -0.18171      2.79892     11.43567         0.004104     -0.014067     -0.005637
      3.69481     -3.91542     11.43567         0.007013     -0.013372     -0.007194
      3.65444      0.77797      5.47065         0.011258     -0.017119     -0.031766
      3.65444      0.77797     12.76484         0.014981     -0.010175     -0.029158
     -4.09862      0.77797     12.76484         0.013807     -0.018609     -0.035243
      2.50096     -2.77585     16.41194         0.015049     -0.018375      0.040141
     -1.37557      3.93849      9.11775        -0.014797     -0.016966      0.035384
      2.50096     -2.77585      9.11774        -0.007985     -0.015368      0.031224
     -1.15348     -3.55382     12.76484        -0.057444     -0.022019     -0.083928
      2.72305      3.16052     12.76484        -0.015718     -0.004822     -0.028352
     -1.15348     -3.55382      5.47065        -0.016285     -0.005267     -0.030729
     -3.65444     -0.77797      9.11774        -0.008808      0.010690      0.040910
     -3.65444     -0.77797     16.41194        -0.012560      0.012588      0.031349
      4.09862     -0.77797      9.11775        -0.010734      0.012711      0.030864
      1.37557     -3.93849     12.76484         0.012367      0.012137     -0.031846
     -2.50096      2.77585      5.47065         0.010025      0.015928     -0.030876
     -2.50096      2.77585     12.76484         0.000588      0.017014     -0.031197
     -2.72305     -3.16052      9.11775         0.018866      0.014308      0.040823
      1.15348      3.55382      9.11774         0.014815      0.001634      0.032759
      1.15348      3.55382     16.41194         0.017266      0.002777      0.030441
     -3.87653     -2.23811      7.72068        -0.001485      0.001877     -0.010852
     -0.00000      4.47623      7.72068         0.020260      0.004357     -0.007449
      3.87652     -2.23811      7.72068        -0.007640      0.005334     -0.002792
      0.00000     -4.47623     11.36778         0.002140      0.000546      0.050133
      3.87653      2.23811     11.36778        -0.004991      0.008924      0.027966
     -3.87652      2.23811     11.36778        -0.010021      0.004039      0.033940
      0.00000     -4.47623     14.16191        -0.009889      0.041857     -0.000226
      3.87653      2.23811     14.16191        -0.013827     -0.002603     -0.003021
     -3.87652      2.23811     14.16191         0.012589     -0.003143      0.004771
     -3.87653     -2.23811     10.51481        -0.072965     -0.023560     -0.097397
     -0.00000      4.47623     10.51481        -0.006036      0.002318     -0.034214
      3.87652     -2.23811     10.51481         0.003777      0.006232     -0.030226
     -1.34936     -1.79982     12.75114         0.562946     -0.040429      0.616563
      2.54173      4.91452     12.76484         0.006083     -0.031270      0.033990
     -1.33480     -1.79982      5.47065         0.007507     -0.031671      0.032468
     -2.22609      0.25606     16.41194        -0.021353     -0.026351     -0.037938
      5.52697      0.25606      9.11775        -0.025753     -0.021506     -0.039326
     -2.22609      0.25606      9.11775        -0.026358     -0.004922     -0.058299
     -0.89129      2.05588      5.47065        -0.038130      0.005055      0.050935
     -0.89129      2.05588     12.76484        -0.026505      0.007910      0.038738
      2.98524     -4.65846     12.76484        -0.040070      0.009816      0.033900
     -2.54173     -4.91452      9.11775        -0.003025      0.020353     -0.035368
      1.33480      1.79982      9.11775        -0.003316      0.036310     -0.038941
      1.33480      1.79982     16.41194        -0.011030      0.033347     -0.038854
     -5.52697     -0.25606     12.76484         0.015998      0.026235      0.050935
      2.22609     -0.25606      5.47065         0.027259      0.026906      0.036023
      2.22609     -0.25606     12.76484         0.013891      0.017922      0.036515
      0.89129     -2.05588      9.11775         0.038009     -0.010010     -0.037644
      0.89129     -2.05588     16.41194         0.008516     -0.017683     -0.062354
     -2.98524      4.65846      9.11775         0.037405     -0.010417     -0.035315
 -----------------------------------------------------------------------------------
    total drift:                               -0.000293     -0.001725     -0.000772
```

## Frequencies at the wave vectors that the supercell holds, in THz

(0.333, −0.333, −0.333): 1.74 2.12 2.12 2.77 3.12 3.12 3.23 3.45 3.45 3.56 3.97 3.97 4.19 4.19 4.22 4.42 4.96 4.96 5.49 5.67 5.67 5.74 5.94 5.94 6.80 6.80 7.41 7.55 7.74 7.80 7.80 8.05 8.16 8.16 8.91 8.91 9.71 10.01 10.01 10.05 10.41 10.41 10.83 10.83 11.04 11.31 11.31 11.54 12.25 12.25 12.71 12.73 12.73 13.11 13.82 13.93 13.93 14.07 14.36 14.36 14.60 14.80 14.80 15.19 15.48 15.48 18.81 19.27 19.27 19.39 20.48 20.48 23.50 23.58 23.58 23.76 25.68 25.68 26.54 26.54 26.75 26.85 27.30 27.30

Further known sources of error: the phonons' missing dipole–dipole term.
